# HSE06 under pressure for F1-1: Mn2Cu2Sn2O9

Its self-consistent runs, the preliminary ones and those for corrections included. Energies and band edges depend on the cutoff and k-points, and different programs and functionals share no zero. A gap that is reported also takes in k-points off these meshes
| Program | Functional | Cutoff (eV) | Cell | Å³/atom | k-points | Energy (eV) | Band edges on its mesh (eV) | Pressure (GPa) | Largest force (eV/Å) |
| --- | --- | --- | --- | --- | --- | --- | --- | --- | --- |
| Our DFT code | r2scan+rvv10 (spin) | 500 | Cu4Mn4Sn4O18 | 10.899 | 146 | −76511.14441 |  | −0.457 | 0.0020 |
| Our DFT code | r2scan+rvv10 (spin) | 500 | Cu4Mn4Sn4O18 | 11.008 | 146 | −76511.09450 |  | −2.274 | 0.0030 |
| Our DFT code | r2scan+rvv10 (spin) | 500 | Cu4Mn4Sn4O18 | 11.008 | 146 | −76511.12197 |  | −1.962 | 0.0010 |
| Our DFT code | r2scan+rvv10 (spin) | 500 | Cu4Mn4Sn4O18 | 11.008 | 146 | −76511.10937 |  | −2.206 | 0.0006 |
| Our DFT code | r2scan+rvv10 (spin) | 500 | Cu4Mn4Sn4O18 | 10.899 | 146 | −76511.13195 |  | −0.275 | 0.0019 |
| Our DFT code | r2scan+rvv10 (spin) | 500 | Cu4Mn4Sn4O18 | 10.899 | 146 | −76511.11783 |  | −0.472 | 0.0015 |
| Our DFT code | r2scan+rvv10 (spin) | 500 | Cu4Mn4Sn4O18 | 10.899 | 146 | −76511.13807 |  | −0.601 | 0.0011 |
| Our DFT code | r2scan+rvv10 (spin) | 500 | Cu4Mn4Sn4O18 | 10.683 | 146 | −76511.08592 |  | 3.090 | 0.0008 |
| Our DFT code | r2scan+rvv10 (spin) | 500 | Cu4Mn4Sn4O18 | 11.119 | 146 | −76511.06415 |  | −3.574 | 0.0010 |
| Our DFT code | r2scan+rvv10 (spin) | 500 | Cu4Mn4Sn4O18 | 10.683 | 146 | −76511.08980 |  | 3.106 | 0.0020 |
| Our DFT code | r2scan+rvv10 (spin) | 500 | Cu4Mn4Sn4O18 | 11.119 | 146 | −76511.06128 |  | −3.640 | 0.0015 |
| Our DFT code | hse06 (spin) | 500 | Cu4Mn4Sn4O18 | 10.899 | 8 | −76409.79956 | 10.8066 11.7651 |  |  |
| Our DFT code | pbe (U, spin) | 500 | Cu4Mn4Sn4O18 | 10.899 | 7 | −76390.68453 |  | 10.181 | 0.4949 |
| Our DFT code | pbe (U, spin) | 420 | Cu4Mn4Sn4O18 | 10.899 | 7 | −76390.53877 |  |  |  |
| Our DFT code | hse06 (U for its start only, spin) | 500 | Cu4Mn4Sn4O18 | 10.899 | 8 | −76409.79956 | 10.8067 11.7649 |  |  |
| Our DFT code | r2scan+rvv10 (spin) | 500 | Cu4Mn4Sn4O18 | 10.683 | 146 | −76511.08980 |  |  |  |
| Our DFT code | r2scan+rvv10 (spin) | 500 | Cu4Mn4Sn4O18 | 10.899 | 146 | −76511.14441 |  |  |  |
| Our DFT code | r2scan+rvv10 (spin) | 500 | Cu4Mn4Sn4O18 | 11.119 | 146 | −76511.06128 |  |  |  |
| Our DFT code | hse06 (spin) | 500 | Cu4Mn4Sn4O18 | 10.683 | 8 | −76409.56001 | 11.3618 12.1195 |  |  |
| Our DFT code | hse06 (spin) | 500 | Cu4Mn4Sn4O18 | 10.899 | 8 | −76409.82822 | 10.8288 11.7697 |  |  |
| Our DFT code | hse06 (spin) | 500 | Cu4Mn4Sn4O18 | 11.119 | 8 | −76410.00126 | 10.2682 11.4740 |  |  |
